# A comparison of methods: Rb3SrCaCdCl9

The nominal charges in Rb3SrCaCdCl9 are Rb +1, Sr +2, Ca +2, Cd +2 and Cl -1.

VASP's OUTCAR for polymorph F1, relaxed in r2SCAN+D3(BJ)
  FREE ENERGIE OF THE ION-ELECTRON SYSTEM (eV)
  ---------------------------------------------------
  free  energy   TOTEN  =      -763.23385781 eV
  energy  without entropy=     -763.23385781  energy(sigma->0) =     -763.23385781
 Edisp (eV)   -5.99926
  in kB      -0.29014    -0.37125    -0.37529    -0.01362    -0.02717    -0.01783
  external pressure =       -0.35 kB  Pullay stress =        0.00 kB
 VOLUME and BASIS-vectors are now :
 -----------------------------------------------------------------------------
  energy-cutoff  :      600.00
  volume of cell :     1789.60
      direct lattice vectors                 reciprocal lattice vectors
    10.594326363  0.001326352 -0.005123675     0.094400544 -0.040917754  0.010911147
     5.150279890 11.880377603 -0.006493597    -0.000024104  0.084167525 -0.028052338
     0.410667142  4.738666290 14.217421842     0.000034009  0.000023696  0.070327360
  length of vectors
    10.594327685 12.948698664 14.991954160     0.103463900  0.088719257  0.070327372

VASP's OUTCAR for polymorph F1, relaxed in r2SCAN+D4
  FREE ENERGIE OF THE ION-ELECTRON SYSTEM (eV)
  ---------------------------------------------------
  free  energy   TOTEN  =      -760.85713791 eV
  energy  without entropy=     -760.85713791  energy(sigma->0) =     -760.85713791
  Edisp (eV):   -3.58067
  in kB      -0.31112    -0.38811    -0.40567    -0.01126    -0.02120    -0.01914
  external pressure =       -0.37 kB  Pullay stress =        0.00 kB
 VOLUME and BASIS-vectors are now :
 -----------------------------------------------------------------------------
  energy-cutoff  :      600.00
  volume of cell :     1804.98
      direct lattice vectors                 reciprocal lattice vectors
    10.626269934  0.006786419 -0.015647356     0.094148628 -0.040860297  0.010956348
     5.171930494 11.912695451 -0.015870451    -0.000094751  0.083947976 -0.027936892
     0.400248510  4.745627835 14.258849314     0.000103211  0.000048597  0.070112815
  length of vectors
    10.626283621 12.986971541 15.033162215     0.103216130  0.088474525  0.070112908

VASP's OUTCAR for polymorph F4, relaxed in r2SCAN+D3(BJ)
  FREE ENERGIE OF THE ION-ELECTRON SYSTEM (eV)
  ---------------------------------------------------
  free  energy   TOTEN  =      -762.76401282 eV
  energy  without entropy=     -762.76401282  energy(sigma->0) =     -762.76401282
 Edisp (eV)   -5.94753
  in kB      -0.30818    -0.40109    -0.25792    -0.07557     0.00630    -0.01795
  external pressure =       -0.32 kB  Pullay stress =        0.00 kB
 VOLUME and BASIS-vectors are now :
 -----------------------------------------------------------------------------
  energy-cutoff  :      600.00
  volume of cell :     1800.76
      direct lattice vectors                 reciprocal lattice vectors
    10.463956290  0.004909138 -0.001267744     0.095583722 -0.045649877 -0.031718275
     5.229511286 10.950007772 -0.000326311    -0.000042871  0.091344606 -0.000135894
     5.228508690  0.025839208 15.719037919     0.000007708 -0.000001785  0.063614564
  length of vectors
    10.463957518 12.134679996 16.565811899     0.110572185  0.091344717  0.063614565

VASP's OUTCAR for polymorph F4, relaxed in r2SCAN+D4
  FREE ENERGIE OF THE ION-ELECTRON SYSTEM (eV)
  ---------------------------------------------------
  free  energy   TOTEN  =      -760.40637151 eV
  energy  without entropy=     -760.40637151  energy(sigma->0) =     -760.40637151
  Edisp (eV):   -3.54995
  in kB      -0.37805    -0.50097    -0.33254    -0.07843     0.00610    -0.01883
  external pressure =       -0.40 kB  Pullay stress =        0.00 kB
 VOLUME and BASIS-vectors are now :
 -----------------------------------------------------------------------------
  energy-cutoff  :      600.00
  volume of cell :     1816.09
      direct lattice vectors                 reciprocal lattice vectors
    10.499915196  0.004944959 -0.000973282     0.095257398 -0.045575338 -0.031609424
     5.247502099 10.967551238  0.000428462    -0.000042963  0.091198617 -0.000140464
     5.246925162  0.026766066 15.773415201     0.000005879 -0.000005289  0.063395865
  length of vectors
    10.499916406 12.158267089 16.623223730     0.110228123  0.091198736  0.063395865

VASP's OUTCAR for polymorph F3, relaxed in r2SCAN+D3(BJ)
  FREE ENERGIE OF THE ION-ELECTRON SYSTEM (eV)
  ---------------------------------------------------
  free  energy   TOTEN  =      -762.97796876 eV
  energy  without entropy=     -762.97796876  energy(sigma->0) =     -762.97796876
 Edisp (eV)   -5.96392
  in kB      -0.32388    -0.26906    -0.21161     0.00527     0.00579    -0.00986
  external pressure =       -0.27 kB  Pullay stress =        0.00 kB
 VOLUME and BASIS-vectors are now :
 -----------------------------------------------------------------------------
  energy-cutoff  :      600.00
  volume of cell :     1798.89
      direct lattice vectors                 reciprocal lattice vectors
     7.572086592  0.000286529 -0.000578765     0.132066064  0.000215000  0.027181450
    -0.021021308 12.894905895  0.000139842    -0.000000875  0.077549710  0.026950787
    -3.781483936 -6.402808651 18.423678624     0.000004149 -0.000000582  0.054278626
  length of vectors
     7.572086619 12.894923031 19.867750588     0.134834427  0.082099345  0.054278626

VASP's OUTCAR for polymorph F3, relaxed in r2SCAN+D4
  FREE ENERGIE OF THE ION-ELECTRON SYSTEM (eV)
  ---------------------------------------------------
  free  energy   TOTEN  =      -760.61761001 eV
  energy  without entropy=     -760.61761001  energy(sigma->0) =     -760.61761001
  Edisp (eV):   -3.56430
  in kB      -0.43060    -0.38506    -0.32600     0.00938     0.00461    -0.01922
  external pressure =       -0.38 kB  Pullay stress =        0.00 kB
 VOLUME and BASIS-vectors are now :
 -----------------------------------------------------------------------------
  energy-cutoff  :      600.00
  volume of cell :     1813.62
      direct lattice vectors                 reciprocal lattice vectors
     7.592470368 -0.000423742 -0.000655829     0.131711792  0.000226376  0.027109056
    -0.022288742 12.930427345  0.000315265     0.000006638  0.077336321  0.026876666
    -3.791246073 -6.419840598 18.473720363     0.000004676 -0.000001312  0.054131452
  length of vectors
     7.592470408 12.930446559 19.921502055     0.134472853  0.081873449  0.054131452

VASP's OUTCAR for polymorph S1112, relaxed in r2SCAN+D3(BJ)
  FREE ENERGIE OF THE ION-ELECTRON SYSTEM (eV)
  ---------------------------------------------------
  free  energy   TOTEN  =      -762.89193261 eV
  energy  without entropy=     -762.89193261  energy(sigma->0) =     -762.89193261
 Edisp (eV)   -5.95841
  in kB      -0.27945    -0.28429    -0.27568     0.00882    -0.00194    -0.01678
  external pressure =       -0.28 kB  Pullay stress =        0.00 kB
 VOLUME and BASIS-vectors are now :
 -----------------------------------------------------------------------------
  energy-cutoff  :      600.00
  volume of cell :     1798.63
      direct lattice vectors                 reciprocal lattice vectors
    10.588216757 -0.001122390  0.001151433     0.094447951 -0.000348538 -0.031067447
     0.040087597 10.662472850  0.002250391     0.000013323  0.093793386 -0.031089078
     5.260557891  5.280574962 15.933347879    -0.000006827 -0.000013222  0.062768085
  length of vectors
    10.588216879 10.662548446 17.590608742     0.099426974  0.098811589  0.062768087

VASP's OUTCAR for polymorph S1112, relaxed in r2SCAN+D4
  FREE ENERGIE OF THE ION-ELECTRON SYSTEM (eV)
  ---------------------------------------------------
  free  energy   TOTEN  =      -760.58278474 eV
  energy  without entropy=     -760.58278474  energy(sigma->0) =     -760.58278474
  Edisp (eV):   -3.61080
  in kB      -0.27705    -0.28721    -0.28359     0.00454     0.00615    -0.02728
  external pressure =       -0.28 kB  Pullay stress =        0.00 kB
 VOLUME and BASIS-vectors are now :
 -----------------------------------------------------------------------------
  energy-cutoff  :      600.00
  volume of cell :     1812.95
      direct lattice vectors                 reciprocal lattice vectors
    10.615615244 -0.000000000 -0.000000000     0.094200852 -0.000332104 -0.030997673
     0.037689952 10.690711986 -0.000000000    -0.000000000  0.093539140 -0.031081997
     5.275361506  5.308234908 15.974769108     0.000000000  0.000000000  0.062598714
  length of vectors
    10.615615244 10.690778423 17.640862929     0.099170391  0.098568053  0.062598714

VASP's OUTCAR for polymorph S1112, relaxed in r2SCAN+rVV10
  FREE ENERGIE OF THE ION-ELECTRON SYSTEM (eV)
  ---------------------------------------------------
  free  energy   TOTEN  =      -741.89410765 eV
  energy  without entropy=     -741.89410765  energy(sigma->0) =     -741.89410765
  in kB      -0.31821    -0.31333    -0.33418    -0.00640    -0.00396    -0.00259
  external pressure =       -0.32 kB  Pullay stress =        0.00 kB
 VOLUME and BASIS-vectors are now :
 -----------------------------------------------------------------------------
  energy-cutoff  :      600.00
  volume of cell :     1792.74
      direct lattice vectors                 reciprocal lattice vectors
    10.578847483  0.000474127  0.000074672     0.094528492 -0.000378809 -0.031098414
     0.040703886 10.651362382 -0.006018229    -0.000003987  0.093867110 -0.031164430
     5.254381585  5.281500119 15.907180351    -0.000000445  0.000035515  0.062853048
  length of vectors
    10.578847494 10.651441857 17.565339623     0.099513269  0.098905289  0.062853058

VASP's OUTCAR for polymorph S1117, relaxed in r2SCAN+D3(BJ)
  FREE ENERGIE OF THE ION-ELECTRON SYSTEM (eV)
  ---------------------------------------------------
  free  energy   TOTEN  =      -762.90384548 eV
  energy  without entropy=     -762.90384548  energy(sigma->0) =     -762.90384548
 Edisp (eV)   -5.96134
  in kB      -0.29669    -0.31400    -0.30632     0.00963     0.00045    -0.00742
  external pressure =       -0.31 kB  Pullay stress =        0.00 kB
 VOLUME and BASIS-vectors are now :
 -----------------------------------------------------------------------------
  energy-cutoff  :      600.00
  volume of cell :     1798.55
      direct lattice vectors                 reciprocal lattice vectors
    10.563203375  0.000000000  0.000000000     0.094668252 -0.000368731 -0.030442241
     0.041531543 10.662837564 -0.000000000     0.000000000  0.093783666 -0.031120442
     5.155485882  5.298754867 15.968174831    -0.000000000  0.000000000  0.062624565
  length of vectors
    10.563203375 10.662918446 17.596546401     0.099443169  0.098812236  0.062624565

VASP's OUTCAR for polymorph S1117, relaxed in r2SCAN+D4
  FREE ENERGIE OF THE ION-ELECTRON SYSTEM (eV)
  ---------------------------------------------------
  free  energy   TOTEN  =      -760.60560022 eV
  energy  without entropy=     -760.60560022  energy(sigma->0) =     -760.60560022
  Edisp (eV):   -3.60886
  in kB      -1.81189    -1.77281    -1.76025    -0.02633    -0.00695    -0.01859
  external pressure =       -1.78 kB  Pullay stress =        0.00 kB
 VOLUME and BASIS-vectors are now :
 -----------------------------------------------------------------------------
  energy-cutoff  :      600.00
  volume of cell :     1823.60
      direct lattice vectors                 reciprocal lattice vectors
    10.617552549  0.000000000  0.000000000     0.094183664 -0.000327167 -0.030387994
     0.037188716 10.705769779 -0.000000000     0.000000000  0.093407576 -0.030981435
     5.194716374  5.321164973 16.043063445    -0.000000000  0.000000000  0.062332235
  length of vectors
    10.617552549 10.705834371 17.682753167     0.098965144  0.098411506  0.062332235

VASP's OUTCAR for polymorph S1117, relaxed in r2SCAN+rVV10
  FREE ENERGIE OF THE ION-ELECTRON SYSTEM (eV)
  ---------------------------------------------------
  free  energy   TOTEN  =      -741.90424949 eV
  energy  without entropy=     -741.90424949  energy(sigma->0) =     -741.90424949
  in kB      -0.30609    -0.28222    -0.30246    -0.01532     0.00957    -0.02699
  external pressure =       -0.30 kB  Pullay stress =        0.00 kB
 VOLUME and BASIS-vectors are now :
 -----------------------------------------------------------------------------
  energy-cutoff  :      600.00
  volume of cell :     1792.64
      direct lattice vectors                 reciprocal lattice vectors
    10.554234057  0.007276152  0.006582179     0.094767964 -0.000406429 -0.030432950
     0.044910315 10.649254467 -0.002369217    -0.000045314  0.093896551 -0.031137948
     5.145250800  5.292345345 15.951591395    -0.000039111  0.000014114  0.062697603
  length of vectors
    10.554238617 10.649349429 17.576569434     0.099535404  0.098924901  0.062697617

VASP's OUTCAR for polymorph S1114, relaxed in r2SCAN+D3(BJ)
  FREE ENERGIE OF THE ION-ELECTRON SYSTEM (eV)
  ---------------------------------------------------
  free  energy   TOTEN  =      -762.89623850 eV
  energy  without entropy=     -762.89623850  energy(sigma->0) =     -762.89623850
 Edisp (eV)   -5.96197
  in kB      -0.29397    -0.29476    -0.28260     0.00334    -0.00172    -0.00517
  external pressure =       -0.29 kB  Pullay stress =        0.00 kB
 VOLUME and BASIS-vectors are now :
 -----------------------------------------------------------------------------
  energy-cutoff  :      600.00
  volume of cell :     1797.78
      direct lattice vectors                 reciprocal lattice vectors
    10.550042755 -0.002364877  0.000154339     0.094786760 -0.000151958 -0.030669086
     0.016921707 10.616903182 -0.000305517     0.000021566  0.094188500 -0.030930431
     5.201646109  5.269527863 16.050248192    -0.000000911  0.000001794  0.062304039
  length of vectors
    10.550043021 10.616916672 17.675845473     0.099625026  0.099137105  0.062304039

VASP's OUTCAR for polymorph S1114, relaxed in r2SCAN+D4
  FREE ENERGIE OF THE ION-ELECTRON SYSTEM (eV)
  ---------------------------------------------------
  free  energy   TOTEN  =      -760.56984809 eV
  energy  without entropy=     -760.56984809  energy(sigma->0) =     -760.56984809
  Edisp (eV):   -3.59564
  in kB      -0.31804    -0.32224    -0.31994     0.00114    -0.00061    -0.00567
  external pressure =       -0.32 kB  Pullay stress =        0.00 kB
 VOLUME and BASIS-vectors are now :
 -----------------------------------------------------------------------------
  energy-cutoff  :      600.00
  volume of cell :     1812.52
      direct lattice vectors                 reciprocal lattice vectors
    10.580353091 -0.003199695  0.000536086     0.094516311 -0.000142125 -0.030594013
     0.016137079 10.645968486  0.000397319     0.000029971  0.093933377 -0.030857499
     5.216757140  5.284609486 16.091957656    -0.000003149 -0.000002315  0.062144624
  length of vectors
    10.580353588 10.645980724 17.722662150     0.099344587  0.098871965  0.062144624

VASP's OUTCAR for polymorph S1114, relaxed in r2SCAN+rVV10
  FREE ENERGIE OF THE ION-ELECTRON SYSTEM (eV)
  ---------------------------------------------------
  free  energy   TOTEN  =      -741.90092250 eV
  energy  without entropy=     -741.90092250  energy(sigma->0) =     -741.90092250
  in kB      -0.26284    -0.29334    -0.25251    -0.00703    -0.01664     0.01279
  external pressure =       -0.27 kB  Pullay stress =        0.00 kB
 VOLUME and BASIS-vectors are now :
 -----------------------------------------------------------------------------
  energy-cutoff  :      600.00
  volume of cell :     1791.99
      direct lattice vectors                 reciprocal lattice vectors
    10.537202570  0.000000000  0.000000000     0.094901848 -0.000172534 -0.030690915
     0.019277702 10.603625074  0.000000000     0.000000000  0.094307371 -0.030956562
     5.196261346  5.264561804 16.038182148    -0.000000000 -0.000000000  0.062351206
  length of vectors
    10.537202570 10.603642598 17.661824073     0.099741280  0.099258193  0.062351206

VASP's OUTCAR for polymorph S1094, relaxed in r2SCAN+D3(BJ)
  FREE ENERGIE OF THE ION-ELECTRON SYSTEM (eV)
  ---------------------------------------------------
  free  energy   TOTEN  =      -762.97108703 eV
  energy  without entropy=     -762.97108703  energy(sigma->0) =     -762.97108703
 Edisp (eV)   -5.98007
  in kB      -0.23552    -0.23358    -0.24752    -0.00016     0.00101    -0.02209
  external pressure =       -0.24 kB  Pullay stress =        0.00 kB
 VOLUME and BASIS-vectors are now :
 -----------------------------------------------------------------------------
  energy-cutoff  :      600.00
  volume of cell :     1793.12
      direct lattice vectors                 reciprocal lattice vectors
    10.545971044 -0.001616036  0.001356612     0.094826908 -0.000156381 -0.031016343
     0.017745325 10.607142982  0.000773218     0.000018432  0.094278321 -0.030979565
     5.252071399  5.266615927 16.030713092    -0.000008026 -0.000004534  0.062384376
  length of vectors
    10.545971255 10.607157853 17.672160579     0.099770639  0.099237773  0.062384377

VASP's OUTCAR for polymorph S1094, relaxed in r2SCAN+D4
  FREE ENERGIE OF THE ION-ELECTRON SYSTEM (eV)
  ---------------------------------------------------
  free  energy   TOTEN  =      -760.67069525 eV
  energy  without entropy=     -760.67069525  energy(sigma->0) =     -760.67069525
  Edisp (eV):   -3.62968
  in kB      -0.83892    -0.83498    -0.84952    -0.00625    -0.00173     0.00066
  external pressure =       -0.84 kB  Pullay stress =        0.00 kB
 VOLUME and BASIS-vectors are now :
 -----------------------------------------------------------------------------
  energy-cutoff  :      600.00
  volume of cell :     1813.23
      direct lattice vectors                 reciprocal lattice vectors
    10.587408802 -0.003511846  0.000475552     0.094453162 -0.000130744 -0.030901031
     0.015915728 10.647149011  0.003599982     0.000032545  0.093932255 -0.030897285
     5.270417333  5.289814331 16.087358920    -0.000002799 -0.000021016  0.062168435
  length of vectors
    10.587409396 10.647161515 17.735911353     0.099379528  0.098883324  0.062168438

VASP's OUTCAR for polymorph S1102, relaxed in r2SCAN+D3(BJ)
  FREE ENERGIE OF THE ION-ELECTRON SYSTEM (eV)
  ---------------------------------------------------
  free  energy   TOTEN  =      -762.91562046 eV
  energy  without entropy=     -762.91562046  energy(sigma->0) =     -762.91562046
 Edisp (eV)   -5.98199
  in kB      -0.29746    -0.30388    -0.30811    -0.00022     0.00021     0.00596
  external pressure =       -0.30 kB  Pullay stress =        0.00 kB
 VOLUME and BASIS-vectors are now :
 -----------------------------------------------------------------------------
  energy-cutoff  :      600.00
  volume of cell :     1793.01
      direct lattice vectors                 reciprocal lattice vectors
    10.512181430 -0.000568868  0.006276886     0.095145406 -0.000006147 -0.029595845
     0.001063758 10.705448332  0.001196252     0.000023652  0.093413858 -0.031144468
     4.957422221  5.311900356 15.936132171    -0.000037477 -0.000007010  0.062764479
  length of vectors
    10.512183319 10.705448452 17.514354942     0.099642171  0.098468916  0.062764490

VASP's OUTCAR for polymorph S1102, relaxed in r2SCAN+D4
  FREE ENERGIE OF THE ION-ELECTRON SYSTEM (eV)
  ---------------------------------------------------
  free  energy   TOTEN  =      -760.59492167 eV
  energy  without entropy=     -760.59492167  energy(sigma->0) =     -760.59492167
  Edisp (eV):   -3.60259
  in kB      -1.84319    -1.85099    -1.85356    -0.00231     0.00043     0.00602
  external pressure =       -1.85 kB  Pullay stress =        0.00 kB
 VOLUME and BASIS-vectors are now :
 -----------------------------------------------------------------------------
  energy-cutoff  :      600.00
  volume of cell :     1819.35
      direct lattice vectors                 reciprocal lattice vectors
    10.569134678 -0.002624744  0.015665033     0.094658895  0.000021465 -0.029527473
    -0.001022027 10.748580629  0.004537197     0.000069074  0.093048638 -0.031013207
     4.997423654  5.337297066 16.024573553    -0.000092555 -0.000026367  0.062441803
  length of vectors
    10.569146613 10.748581635 17.613856498     0.099157342  0.098080950  0.062441877

VASP's OUTCAR for polymorph S1102, relaxed in r2SCAN+rVV10
  FREE ENERGIE OF THE ION-ELECTRON SYSTEM (eV)
  ---------------------------------------------------
  free  energy   TOTEN  =      -741.91861041 eV
  energy  without entropy=     -741.91861041  energy(sigma->0) =     -741.91861041
  in kB      -0.32994    -0.34490    -0.32713     0.01702     0.00610    -0.03417
  external pressure =       -0.33 kB  Pullay stress =        0.00 kB
 VOLUME and BASIS-vectors are now :
 -----------------------------------------------------------------------------
  energy-cutoff  :      600.00
  volume of cell :     1787.31
      direct lattice vectors                 reciprocal lattice vectors
    10.498575978  0.003109551 -0.004479466     0.095263610  0.000010530  0.029530342
    -0.001526963 10.696779990  0.001111614    -0.000014386  0.093482835  0.031177439
    -4.933427945 -5.309207119 15.916918806     0.000026811 -0.000006526  0.062832363
  length of vectors
    10.498577395 10.696780157 17.489273736     0.099735634  0.098544779  0.062832369

VASP's OUTCAR for polymorph F2, relaxed in r2SCAN+D3(BJ)
  FREE ENERGIE OF THE ION-ELECTRON SYSTEM (eV)
  ---------------------------------------------------
  free  energy   TOTEN  =      -763.26194186 eV
  energy  without entropy=     -763.26194186  energy(sigma->0) =     -763.26194186
 Edisp (eV)   -6.26312
  in kB      -0.05081    -0.21466    -0.09824     0.03283    -0.00113    -0.01101
  external pressure =       -0.12 kB  Pullay stress =        0.00 kB
 VOLUME and BASIS-vectors are now :
 -----------------------------------------------------------------------------
  energy-cutoff  :      600.00
  volume of cell :     1728.92
      direct lattice vectors                 reciprocal lattice vectors
     7.096631478  0.008578679 -0.012045624     0.140913065  0.025824963  0.019064135
    -2.375363963 12.978667619 -0.023803557    -0.000085046  0.077042684  0.004764116
    -2.326644380 -1.163474354 18.773538871     0.000090306  0.000114255  0.053284735
  length of vectors
     7.096646886 13.194268973 18.952907650     0.144522877  0.077189891  0.053284934

VASP's OUTCAR for polymorph F2, relaxed in r2SCAN+D4
  FREE ENERGIE OF THE ION-ELECTRON SYSTEM (eV)
  ---------------------------------------------------
  free  energy   TOTEN  =      -760.81372271 eV
  energy  without entropy=     -760.81372271  energy(sigma->0) =     -760.81372271
  Edisp (eV):   -3.76329
  in kB      -0.33605    -0.37829    -0.23216    -0.12433     0.09227    -0.07001
  external pressure =       -0.32 kB  Pullay stress =        0.00 kB
 VOLUME and BASIS-vectors are now :
 -----------------------------------------------------------------------------
  energy-cutoff  :      600.00
  volume of cell :     1748.29
      direct lattice vectors                 reciprocal lattice vectors
     7.157530605  0.022208920 -0.019700588     0.139686559  0.025579159  0.019233116
    -2.370799047 12.984089101 -0.049566834    -0.000225357  0.076994982  0.004922325
    -2.368831394 -1.209669218 18.813187826     0.000145682  0.000229643  0.053187312
  length of vectors
     7.157592172 13.198852782 19.000281524     0.143305760  0.077152494  0.053188007

VASP's OUTCAR for polymorph S891, relaxed in r2SCAN+D3(BJ)
  FREE ENERGIE OF THE ION-ELECTRON SYSTEM (eV)
  ---------------------------------------------------
  free  energy   TOTEN  =      -763.18890743 eV
  energy  without entropy=     -763.18890743  energy(sigma->0) =     -763.18890743
 Edisp (eV)   -6.31016
  in kB      -0.27153    -0.71674    -0.25546     0.22061     0.00125     0.00370
  external pressure =       -0.41 kB  Pullay stress =        0.00 kB
 VOLUME and BASIS-vectors are now :
 -----------------------------------------------------------------------------
  energy-cutoff  :      600.00
  volume of cell :     1714.96
      direct lattice vectors                 reciprocal lattice vectors
     9.807468089 -0.013152191 -0.000110769     0.102016065  0.039297508  0.022181262
    -4.393807749 11.406052842  0.000429675     0.000117877  0.087717341  0.021661376
    -1.876927249 -3.785250699 15.338516515     0.000000733 -0.000002173  0.065194906
  length of vectors
     9.807476908 12.223076051 15.909778994     0.111550796  0.090352426  0.065194907

VASP's OUTCAR for polymorph S891, relaxed in r2SCAN+D4
  FREE ENERGIE OF THE ION-ELECTRON SYSTEM (eV)
  ---------------------------------------------------
  free  energy   TOTEN  =      -760.69042576 eV
  energy  without entropy=     -760.69042576  energy(sigma->0) =     -760.69042576
  Edisp (eV):   -3.75579
  in kB      -0.28806    -0.71746    -0.27521     0.20848     0.00103     0.00448
  external pressure =       -0.43 kB  Pullay stress =        0.00 kB
 VOLUME and BASIS-vectors are now :
 -----------------------------------------------------------------------------
  energy-cutoff  :      600.00
  volume of cell :     1735.15
      direct lattice vectors                 reciprocal lattice vectors
     9.852027122 -0.025121037  0.000342174     0.101601441  0.039317790  0.022076166
    -4.427643388 11.441417888  0.000166660     0.000222330  0.087487479  0.021563574
    -1.880134925 -3.793012050 15.408349013    -0.000002259 -0.000001819  0.064899156
  length of vectors
     9.852059155 12.268254533 15.979332497     0.111157989  0.090106027  0.064899156

VASP's OUTCAR for Rb4CdCl6, relaxed in r2SCAN+D3(BJ)
  FREE ENERGIE OF THE ION-ELECTRON SYSTEM (eV)
  ---------------------------------------------------
  free  energy   TOTEN  =      -288.72252221 eV
  energy  without entropy=     -288.72252221  energy(sigma->0) =     -288.72252221
 Edisp (eV)   -2.13844
  in kB      -0.37451    -0.37451    -0.38006    -0.00000     0.00000    -0.00000
  external pressure =       -0.38 kB  Pullay stress =        0.00 kB
 VOLUME and BASIS-vectors are now :
 -----------------------------------------------------------------------------
  energy-cutoff  :      600.00
  volume of cell :      684.44
      direct lattice vectors                 reciprocal lattice vectors
     6.178376968  3.567087606  5.176054697     0.080927403  0.046723458  0.064399113
    -6.178376968  3.567087606  5.176054697    -0.080927403  0.046723458  0.064399113
     0.000000000 -7.134175211  5.176054697     0.000000000 -0.093446915  0.064399113
  length of vectors
     8.814079542  8.814079542  8.814079542     0.113488201  0.113488201  0.113488201

VASP's OUTCAR for Rb4CdCl6, relaxed in r2SCAN+D4
  FREE ENERGIE OF THE ION-ELECTRON SYSTEM (eV)
  ---------------------------------------------------
  free  energy   TOTEN  =      -287.74425057 eV
  energy  without entropy=     -287.74425057  energy(sigma->0) =     -287.74425057
  Edisp (eV):   -1.13686
  in kB      -0.45322    -0.45322    -0.59674    -0.00000     0.00000     0.00000
  external pressure =       -0.50 kB  Pullay stress =        0.00 kB
 VOLUME and BASIS-vectors are now :
 -----------------------------------------------------------------------------
  energy-cutoff  :      600.00
  volume of cell :      694.23
      direct lattice vectors                 reciprocal lattice vectors
     6.209758124  3.585205525  5.197115005     0.080518434  0.046487340  0.064138148
    -6.209758124  3.585205525  5.197115005    -0.080518434  0.046487340  0.064138148
     0.000000000 -7.170411049  5.197115005     0.000000000 -0.092974679  0.064138148
  length of vectors
     8.855777718  8.855777718  8.855777718     0.112951286  0.112951286  0.112951286

VASP's OUTCAR for RbCdCl3, relaxed in r2SCAN+D3(BJ)
  FREE ENERGIE OF THE ION-ELECTRON SYSTEM (eV)
  ---------------------------------------------------
  free  energy   TOTEN  =      -254.94264145 eV
  energy  without entropy=     -254.94264145  energy(sigma->0) =     -254.94264145
 Edisp (eV)   -2.22577
  in kB      -0.29341    -0.46973    -0.25260     0.00000     0.00000     0.00000
  external pressure =       -0.34 kB  Pullay stress =        0.00 kB
 VOLUME and BASIS-vectors are now :
 -----------------------------------------------------------------------------
  energy-cutoff  :      600.00
  volume of cell :      535.58
      direct lattice vectors                 reciprocal lattice vectors
     0.000000000 -4.020643668  0.000000000    -0.000000000 -0.248716395 -0.000000000
    -8.923692951  0.000000000  0.000000000    -0.112061229 -0.000000000 -0.000000000
     0.000000000  0.000000000-14.927433470    -0.000000000 -0.000000000 -0.066990752
  length of vectors
     4.020643668  8.923692951 14.927433470     0.248716395  0.112061229  0.066990752

VASP's OUTCAR for RbCdCl3, relaxed in r2SCAN+D4
  FREE ENERGIE OF THE ION-ELECTRON SYSTEM (eV)
  ---------------------------------------------------
  free  energy   TOTEN  =      -254.17491455 eV
  energy  without entropy=     -254.17491455  energy(sigma->0) =     -254.17491455
  Edisp (eV):   -1.43972
  in kB      -0.18586    -0.36629    -0.20698     0.00000     0.00000     0.00000
  external pressure =       -0.25 kB  Pullay stress =        0.00 kB
 VOLUME and BASIS-vectors are now :
 -----------------------------------------------------------------------------
  energy-cutoff  :      600.00
  volume of cell :      541.12
      direct lattice vectors                 reciprocal lattice vectors
     0.000000000 -4.030563206  0.000000000     0.000000000 -0.248104284  0.000000000
    -8.965587127  0.000000000  0.000000000    -0.111537592  0.000000000  0.000000000
     0.000000000  0.000000000-14.974472351     0.000000000  0.000000000 -0.066780316
  length of vectors
     4.030563206  8.965587127 14.974472351     0.248104284  0.111537592  0.066780316

VASP's OUTCAR for RbCaCl3, relaxed in r2SCAN+D3(BJ)
  FREE ENERGIE OF THE ION-ELECTRON SYSTEM (eV)
  ---------------------------------------------------
  free  energy   TOTEN  =      -238.56033464 eV
  energy  without entropy=     -238.56033464  energy(sigma->0) =     -238.56033464
 Edisp (eV)   -1.99841
  in kB      -0.34502    -0.35549    -0.33980     0.00000     0.00000     0.00000
  external pressure =       -0.35 kB  Pullay stress =        0.00 kB
 VOLUME and BASIS-vectors are now :
 -----------------------------------------------------------------------------
  energy-cutoff  :      600.00
  volume of cell :      588.94
      direct lattice vectors                 reciprocal lattice vectors
     0.000000000  0.000000000  7.356740431     0.000000000  0.000000000  0.135929765
     7.564225578  0.000000000  0.000000000     0.132201240  0.000000000  0.000000000
     0.000000000 10.583246079  0.000000000     0.000000000  0.094488968  0.000000000
  length of vectors
     7.356740431  7.564225578 10.583246079     0.135929765  0.132201240  0.094488968

VASP's OUTCAR for RbCaCl3, relaxed in r2SCAN+D4
  FREE ENERGIE OF THE ION-ELECTRON SYSTEM (eV)
  ---------------------------------------------------
  free  energy   TOTEN  =      -237.77342391 eV
  energy  without entropy=     -237.77342391  energy(sigma->0) =     -237.77342391
  Edisp (eV):   -1.19753
  in kB      -0.34000    -0.34115    -0.33394     0.00000     0.00000     0.00000
  external pressure =       -0.34 kB  Pullay stress =        0.00 kB
 VOLUME and BASIS-vectors are now :
 -----------------------------------------------------------------------------
  energy-cutoff  :      600.00
  volume of cell :      593.98
      direct lattice vectors                 reciprocal lattice vectors
     0.000000000  0.000000000  7.384726997     0.000000000  0.000000000  0.135414620
     7.581783587  0.000000000  0.000000000     0.131895086  0.000000000  0.000000000
     0.000000000 10.608846090  0.000000000     0.000000000  0.094260958  0.000000000
  length of vectors
     7.384726997  7.581783587 10.608846090     0.135414620  0.131895086  0.094260958

VASP's OUTCAR for RbSr2Cl5, relaxed in r2SCAN+D3(BJ)
  FREE ENERGIE OF THE ION-ELECTRON SYSTEM (eV)
  ---------------------------------------------------
  free  energy   TOTEN  =      -434.23515533 eV
  energy  without entropy=     -434.23515533  energy(sigma->0) =     -434.23515533
 Edisp (eV)   -3.50437
  in kB      -0.28829    -0.27638    -0.39236     0.00000     0.00000     0.00091
  external pressure =       -0.32 kB  Pullay stress =        0.00 kB
 VOLUME and BASIS-vectors are now :
 -----------------------------------------------------------------------------
  energy-cutoff  :      600.00
  volume of cell :      891.26
      direct lattice vectors                 reciprocal lattice vectors
     0.000000000 -7.875957874  0.000000000     0.000000000 -0.126968683  0.000000000
    -8.980470371  0.000000000 -0.001844998    -0.111352642  0.000000000 -0.000485336
     0.054921418  0.000000000-12.600837716     0.000016304  0.000000000 -0.079359732
  length of vectors
     7.875957874  8.980470560 12.600957404     0.126968683  0.111353700  0.079359734

VASP's OUTCAR for RbSr2Cl5, relaxed in r2SCAN+D4
  FREE ENERGIE OF THE ION-ELECTRON SYSTEM (eV)
  ---------------------------------------------------
  free  energy   TOTEN  =      -432.75675590 eV
  energy  without entropy=     -432.75675590  energy(sigma->0) =     -432.75675590
  Edisp (eV):   -1.99731
  in kB      -0.29313    -0.27822    -0.38952     0.00000     0.00000     0.00260
  external pressure =       -0.32 kB  Pullay stress =        0.00 kB
 VOLUME and BASIS-vectors are now :
 -----------------------------------------------------------------------------
  energy-cutoff  :      600.00
  volume of cell :      900.71
      direct lattice vectors                 reciprocal lattice vectors
     0.000000000 -7.901715929  0.000000000     0.000000000 -0.126554790  0.000000000
    -9.003357236  0.000000000 -0.001920818    -0.111069576  0.000000000 -0.000482169
     0.054961768  0.000000000-12.660667626     0.000016851  0.000000000 -0.078984703
  length of vectors
     7.901715929  9.003357441 12.660786924     0.126554790  0.111070623  0.078984705

VASP's OUTCAR for Rb3Cd2Cl7, relaxed in r2SCAN+D3(BJ)
  FREE ENERGIE OF THE ION-ELECTRON SYSTEM (eV)
  ---------------------------------------------------
  free  energy   TOTEN  =      -308.40299353 eV
  energy  without entropy=     -308.40299353  energy(sigma->0) =     -308.40299353
 Edisp (eV)   -2.42569
  in kB      -0.54707    -0.11116    -0.63363     0.00000     0.00000    -0.01874
  external pressure =       -0.43 kB  Pullay stress =        0.00 kB
 VOLUME and BASIS-vectors are now :
 -----------------------------------------------------------------------------
  energy-cutoff  :      600.00
  volume of cell :      706.99
      direct lattice vectors                 reciprocal lattice vectors
     0.112047160  0.000000000 -7.334195694    -0.000072068 -0.000000000 -0.136348704
    -7.406600924  0.000000000  0.003914827    -0.135015790 -0.038417333 -0.002062685
    -3.703300462 13.014958520  0.001957413     0.000000000  0.076834667  0.000000000
  length of vectors
     7.335051537  7.406601959 13.531577271     0.136348723  0.140390205  0.076834667

VASP's OUTCAR for Rb3Cd2Cl7, relaxed in r2SCAN+D4
  FREE ENERGIE OF THE ION-ELECTRON SYSTEM (eV)
  ---------------------------------------------------
  free  energy   TOTEN  =      -307.48451274 eV
  energy  without entropy=     -307.48451274  energy(sigma->0) =     -307.48451274
  Edisp (eV):   -1.49137
  in kB      -0.62254    -0.17788    -0.66970     0.00000     0.00000    -0.01079
  external pressure =       -0.49 kB  Pullay stress =        0.00 kB
 VOLUME and BASIS-vectors are now :
 -----------------------------------------------------------------------------
  energy-cutoff  :      600.00
  volume of cell :      712.95
      direct lattice vectors                 reciprocal lattice vectors
     0.110227927  0.000000000 -7.357055565    -0.000034067 -0.000000000 -0.135924453
    -7.421456349  0.000000000  0.001860071    -0.134744949 -0.038291672 -0.002018832
    -3.710728175 13.057669558  0.000930035     0.000000000  0.076583344  0.000000000
  length of vectors
     7.357881270  7.421456582 13.574691111     0.135924458  0.140094715  0.076583344

VASP's OUTCAR for Rb3Cd2Cl7, relaxed in r2SCAN+rVV10
  FREE ENERGIE OF THE ION-ELECTRON SYSTEM (eV)
  ---------------------------------------------------
  free  energy   TOTEN  =      -299.6708783638 eV
  energy  without entropy=     -299.6708783638  energy(sigma->0) =     -299.67087836
  in kB       -0.5686294     -0.0110053     -0.6236234      0.0000000      0.0000000      0.0205424
  external PRESSURE =      -0.4010860 kB  Pullay stress =       0.0000000 kB
 VOLUME and BASIS-vectors are now :
 -----------------------------------------------------------------------------
  energy-cutoff  :      600.00
  volume of cell :      704.39
      direct lattice vectors                 reciprocal lattice vectors
     0.112490876  0.000000000 -7.326460927     0.000084138 -0.000000000 -0.136490257
    -7.393349962  0.000000000 -0.004557565    -0.135255404 -0.038450008 -0.002076719
    -3.696674981 13.003898538 -0.002278782     0.000000000  0.076900016  0.000000000
  length of vectors
     7.327324471  7.393351367 13.519126758     0.136490283  0.140629798  0.076900016
